# A shear to the peak of the stress for F2-3: GeRh8Au3

Its self-consistent runs, the preliminary ones and those for corrections included. Energies and band edges depend on the cutoff and k-points, and different programs and functionals share no zero
| Program | Functional | Cutoff (eV) | Cell | Å³/atom | k-points | Energy (eV) | Pressure (GPa) | Largest force (eV/Å) |
| --- | --- | --- | --- | --- | --- | --- | --- | --- |
| Our DFT code | r2scan+rvv10 | 500 | Rh32Au12Ge4 | 14.554 | 27 | −380373.48831 | −0.000 | 0.0004 |
| Our DFT code | r2scan+rvv10 | 500 | Rh32Au12Ge4 | 14.554 | 48 | −380373.45781 | 0.009 | 0.0057 |
| Our DFT code | r2scan+rvv10 | 500 | Rh32Au12Ge4 | 14.554 | 62 | −380373.44899 | 0.029 | 0.0005 |
| Our DFT code | r2scan+rvv10 | 500 | Rh32Au12Ge4 | 14.699 | 62 | −380373.36286 | −2.240 | 0.0020 |
| Our DFT code | r2scan+rvv10 | 500 | Rh32Au12Ge4 | 14.699 | 62 | −380373.36349 | −2.243 | 0.0006 |
| Our DFT code | r2scan+rvv10 | 500 | Rh32Au12Ge4 | 14.699 | 62 | −380373.38697 | −2.003 | 0.0011 |
| Our DFT code | r2scan+rvv10 | 500 | Rh32Au12Ge4 | 14.554 | 62 | −380373.43470 | 0.033 | 0.0011 |
| Our DFT code | r2scan+rvv10 | 500 | Rh32Au12Ge4 | 14.554 | 62 | −380373.43555 | 0.064 | 0.0006 |
| Our DFT code | r2scan+rvv10 | 500 | Rh32Au12Ge4 | 14.556 | 62 | −380373.44900 | −0.002 | 0.0019 |
| Our DFT code | r2scan+rvv10 | 500 | Rh32Au12Ge4 | 14.562 | 62 | −380373.40738 | −0.052 | 0.0004 |
| Our DFT code | r2scan+rvv10 | 500 | Rh32Au12Ge4 | 14.559 | 62 | −380373.40773 | 0.003 | 0.0005 |
| Our DFT code | r2scan+rvv10 | 500 | Rh32Au12Ge4 | 14.559 | 62 | −380373.40773 | −0.001 | 0.0013 |
| Our DFT code | r2scan+rvv10 | 500 | Rh32Au12Ge4 | 14.559 | 62 | −380373.40773 | 0.001 | 0.0007 |
| Our DFT code | r2scan+rvv10 | 500 | Rh32Au12Ge4 | 14.558 | 62 | −380373.38750 | 0.138 | 0.0005 |
| Our DFT code | r2scan+rvv10 | 500 | Rh32Au12Ge4 | 14.568 | 62 | −380373.38813 | 0.007 | 0.0012 |
| Our DFT code | r2scan+rvv10 | 500 | Rh32Au12Ge4 | 14.581 | 62 | −380373.31994 | 0.196 | 0.0007 |
| Our DFT code | r2scan+rvv10 | 500 | Rh32Au12Ge4 | 14.596 | 62 | −380373.32178 | 0.019 | 0.0004 |
| Our DFT code | r2scan+rvv10 | 500 | Rh32Au12Ge4 | 14.597 | 62 | −380373.32178 | −0.005 | 0.0013 |
